# Local structure and the atoms' vibrations: LiScAlPbBr9, polymorph F3

The nominal charges in LiScAlPbBr9 are Li +1, Sc +3, Al +3, Pb +2 and Br -1.

Local structure and the atoms' vibrations of polymorph F3: near contacts, from the learned potential's harmonic phonons
Polymorph F3's values are those of ordering F3-1 (P-1, 26 atoms) alone. It stands for 100% of the weight at 300 K, which is its own and that of any other orderings that weren't calculated and are assigned to it. It is periodic, so disorder among the sites isn't included.
| Pair | Contacts in the primitive cell | Mean length (Å) | Static variance (Å²) | Thermal σ² at 20 K (Å²) | At 300 K | Range of lengths (Å) | Range of σ² at 300 K |
| --- | --- | --- | --- | --- | --- | --- | --- |
| Li–Br | 12 | 2.770 | 0.0084 | 0.0170 | 0.0676 | 2.660 to 2.950 | 0.0283 to 0.1988 |
| Al–Br | 8 | 2.300 | 0.0002 | 0.0022 | 0.0033 | 2.281 to 2.316 | 0.0031 to 0.0037 |
| Sc–Br | 12 | 2.647 | 0.0041 | 0.0027 | 0.0067 | 2.549 to 2.701 | 0.0048 to 0.0079 |
| Pb–Br | 12 | 3.030 | 0.0135 | 0.0030 | 0.0150 | 2.910 to 3.254 | 0.0108 to 0.0254 |

The atoms' vibrations in F3, where β is the reduced partition function ratio for a nominal isotope one unit heavier than the element's mean mass
| Element | Kinetic energy at 300 K (meV) | Mean force constant (N/m) | 1000 ln β per mass unit at 300 K | At 600 K |
| --- | --- | --- | --- | --- |
| Li | 42.03 | 18 | 15.82 | 4.03 |
| Al | 48.59 | 223 | 13.57 | 3.55 |
| Sc | 42.84 | 149 | 3.42 | 0.87 |
| Br | 39.89 | 72 | 0.53 | 0.13 |
| Pb | 39.17 | 64 | 0.07 | 0.02 |

Limits and warnings
The motion is harmonic, so the peaks are symmetric. These values have no error bar of their own. In a shaken cell the potential's harmonic forces are 1.02 times r²SCAN+rVV10's, and σ² goes as the inverse square root of that ratio when cold and as its inverse when hot.
With the force constants interpolated between the supercell's own wave vectors, F3 has imaginary modes down to 0.28i THz, which are left out of any sum that meets them. At q = (−8/29, −1/29, −11/29) in the conventional cell's reciprocal axes, interpolation gives 0.28i THz, and a supercell that holds that wave vector gives 0.44 THz. So that mode is an artefact of the interpolation.
In F3 48% of the rms force at 300 K isn't harmonic, so its values at that temperature and above are rough.
For Li in F3 43% of the rms force isn't harmonic at 100 K, so that element's motion is rough from there.
No separate long-range electric term is added to the phonons, so the splitting of longitudinal from transverse optical modes is missing at Γ and rough near it.

Wall time and hardware
The phonons, the pair distributions and the neutron spectra together, in the learned potential, for F3 (26 atoms in the cell): 14 s on one H100 and 20 CPU cores, both shared with up to five other calculations.
